# Charges and bonding: Al5N3P2O12, polymorph S4

Calculated with VASP (r²SCAN+rVV10, r²SCAN and HSE06).

The nominal charges in Al5N3P2O12 are Al +3, N +5, P -3 and O -2.

Charges and bonding of Al5N3P2O12 in polymorph S4
Structure: S4 (P1), 44 atoms
Method: Bader basins of the density in r²SCAN with rVV10, by critic2

Bader charges (e) and basin volumes (Å³), as each element's mean (± is the change with lighter settings and to HSE06, and at least 0.01)
Al: +2.50 ± 0.01, nominal charge +3, volume 3.7, sites from +2.49 to +2.52
P: +3.42 ± 0.01, nominal charge -3, volume 5.6, sites from +2.27 to +3.81
N: -0.02 ± 0.01, nominal charge +5, volume 15.3, sites from -0.04 to +0.02
O: -1.61 ± 0.01, nominal charge -2, volume 16.8, sites from -1.67 to -1.57
Nominal charges are assumed with the formula, for every polymorph alike, and need not be this structure's oxidation states

Hirshfeld charges (e), as each element's mean
Al +0.43, P +0.45, N +0.05, O -0.26

Least density on the line between neighbours (e/Å³), as a mean, with their mean distance and the ELF there
N–N: 4.80 at 1.10 Å, ELF 0.87
P–O: 1.45 at 1.56 Å, ELF 0.78
Al–O: 0.60 at 1.80 Å, ELF 0.73
Al–Al: 0.24 at 2.56 Å, ELF 0.14
Only the outer shell of Al counts in this ELF, which raises it beside that element even where a bond is ionic. A high value there doesn't show covalent bonding.

Range of the smooth density's electrostatic energy at the nuclei, among each element's sites (eV; not core levels: no exchange, correlation or one-centre terms)
Al 0.82, P 1.92, N 0.57, O 2.53

Wall time and hardware
Rough PBE steps, only to start the orbitals (for the charges), in VASP at 600 eV, 44 atoms of S4 (P1), 8 k-points, 152 bands: 135 s on 16 CPU cores (AMD EPYC)
r²SCAN+rVV10, self-consistent (for the charges), in VASP at 600 eV, 44 atoms of S4 (P1), 8 k-points, 152 bands: 238 s on 16 CPU cores (AMD EPYC)
r²SCAN+rVV10, ELF of converged orbitals (for the charges), in VASP at 600 eV, 44 atoms of S4 (P1), 8 k-points, 152 bands: 10 s on 16 CPU cores (AMD EPYC)
Rough PBE steps, only to start the orbitals (for the charges' error bars), in VASP at 500 eV, 44 atoms of S4 (P1), 2 k-points, 152 bands: 48 s on 16 CPU cores (AMD EPYC)
r²SCAN, self-consistent (for the charges' error bars), in VASP at 500 eV, 44 atoms of S4 (P1), 2 k-points, 152 bands: 82 s on 16 CPU cores (AMD EPYC)
HSE06, self-consistent from converged r²SCAN orbitals (for the charges' error bars), in VASP at 500 eV, 44 atoms of S4 (P1), 2 k-points, 128 bands: 282 s on 16 CPU cores (AMD EPYC)
Bader basins in critic2, 44 atoms of S4 (P1), grid 128×150×160: 12.4 s with 16 CPU threads (AMD EPYC)
Hirshfeld charges in critic2, 44 atoms of S4 (P1), grid 128×150×160: 24.7 s with 16 CPU threads (AMD EPYC)
